# A shear to the peak of the stress for S2: Ca2Hf3Se8S24

Its self-consistent runs, the preliminary ones and those for corrections included. Energies and band edges depend on the cutoff and k-points, and different programs and functionals share no zero. A gap that is reported also takes in k-points off these meshes
| Program | Functional | Cutoff (eV) | Cell | Å³/atom | k-points | Energy (eV) | Band edges on its mesh (eV) | Pressure (GPa) | Largest force (eV/Å) |
| --- | --- | --- | --- | --- | --- | --- | --- | --- | --- |
| Our DFT code | r2scan+rvv10 | 500 | Ca2Hf3Se8S24 | 25.112 | 7 | −116395.49769 | 5.4595 6.8998 | −0.000 | 0.0020 |
| Our DFT code | r2scan+rvv10 | 500 | Ca2Hf3Se8S24 | 25.112 | 26 | −116395.49760 | 5.4596 6.8741 | −0.000 | 0.0023 |
| Our DFT code | r2scan+rvv10 | 500 | Ca2Hf3Se8S24 | 25.112 | 10 | −116395.49439 | 5.4566 6.9036 | 0.014 | 0.0022 |
| Our DFT code | r2scan+rvv10 | 500 | Ca2Hf3Se8S24 | 25.363 | 10 | −116395.48717 | 5.3402 6.8030 | −0.139 | 0.0020 |
| Our DFT code | r2scan+rvv10 | 500 | Ca2Hf3Se8S24 | 25.363 | 10 | −116395.48527 | 5.3385 6.8035 | −0.143 | 0.0022 |
| Our DFT code | r2scan+rvv10 | 500 | Ca2Hf3Se8S24 | 25.363 | 10 | −116395.48759 | 5.3495 6.7931 | −0.150 | 0.0016 |
| Our DFT code | r2scan+rvv10 | 500 | Ca2Hf3Se8S24 | 25.112 | 10 | −116395.49098 | 5.4552 6.9117 | 0.014 | 0.0013 |
| Our DFT code | r2scan+rvv10 | 500 | Ca2Hf3Se8S24 | 25.112 | 10 | −116395.49139 | 5.4605 6.8959 | 0.020 | 0.0012 |
| Our DFT code | r2scan+rvv10 | 500 | Ca2Hf3Se8S24 | 25.131 | 10 | −116395.49485 | 5.4500 6.8941 | −0.001 | 0.0015 |
| Our DFT code | r2scan+rvv10 | 500 | Ca2Hf3Se8S24 | 25.187 | 10 | −116395.45475 | 5.4208 6.8824 | 0.035 | 0.0020 |
| Our DFT code | r2scan+rvv10 | 500 | Ca2Hf3Se8S24 | 25.242 | 10 | −116395.45503 | 5.3956 6.8591 | −0.002 | 0.0012 |
| Our DFT code | r2scan+rvv10 | 500 | Ca2Hf3Se8S24 | 25.388 | 10 | −116395.33734 | 5.3305 6.8259 | 0.072 | 0.0018 |
| Our DFT code | r2scan+rvv10 | 500 | Ca2Hf3Se8S24 | 25.490 | 10 | −116395.33916 | 5.2854 6.7819 | 0.009 | 0.0012 |
| Our DFT code | r2scan+rvv10 | 500 | Ca2Hf3Se8S24 | 25.506 | 10 | −116395.33912 | 5.2787 6.7760 | −0.000 | 0.0012 |
| Our DFT code | r2scan+rvv10 | 500 | Ca2Hf3Se8S24 | 25.765 | 10 | −116395.17098 | 5.1865 6.7056 | 0.045 | 0.0014 |
| Our DFT code | r2scan+rvv10 | 500 | Ca2Hf3Se8S24 | 25.839 | 10 | −116395.17144 | 5.1553 6.6714 | 0.005 | 0.0020 |
| Our DFT code | r2scan+rvv10 | 500 | Ca2Hf3Se8S24 | 25.850 | 10 | −116395.17127 | 5.1498 6.6672 | 0.001 | 0.0021 |
| Our DFT code | r2scan+rvv10 | 500 | Ca2Hf3Se8S24 | 26.189 | 10 | −116394.95026 | 5.0382 6.5638 | 0.025 | 0.0014 |
| Our DFT code | r2scan+rvv10 | 500 | Ca2Hf3Se8S24 | 26.224 | 10 | −116394.95073 | 5.0256 6.5489 | 0.006 | 0.0009 |
| Our DFT code | r2scan+rvv10 | 500 | Ca2Hf3Se8S24 | 26.242 | 10 | −116394.95157 | 5.0213 6.5440 | −0.005 | 0.0016 |
| Our DFT code | r2scan+rvv10 | 500 | Ca2Hf3Se8S24 | 26.242 | 10 | −116394.95242 | 5.0245 6.5478 | −0.007 | 0.0017 |
| Our DFT code | r2scan+rvv10 | 500 | Ca2Hf3Se8S24 | 26.225 | 10 | −116394.95373 | 5.0392 6.5610 | −0.006 | 0.0024 |
| Our DFT code | r2scan+rvv10 | 500 | Ca2Hf3Se8S24 | 26.163 | 10 | −116394.95884 | 5.1112 6.5925 | −0.015 | 0.0018 |
| Our DFT code | r2scan+rvv10 | 500 | Ca2Hf3Se8S24 | 26.061 | 10 | −116394.96501 | 5.1465 6.6220 | −0.028 | 0.0024 |
| Our DFT code | r2scan+rvv10 | 500 | Ca2Hf3Se8S24 | 25.865 | 10 | −116394.96077 | 5.2093 6.6825 | −0.029 | 0.0008 |
| Our DFT code | r2scan+rvv10 | 500 | Ca2Hf3Se8S24 | 25.864 | 10 | −116395.03133 | 5.2481 6.6332 | −0.025 | 0.0018 |
| Our DFT code | r2scan+rvv10 | 500 | Ca2Hf3Se8S24 | 25.825 | 10 | −116395.06989 | 5.2991 6.6907 | −0.026 | 0.0011 |
| Our DFT code | r2scan+rvv10 | 500 | Ca2Hf3Se8S24 | 25.818 | 10 | −116395.15055 | 5.2869 6.6739 | −0.038 | 0.0014 |
| Our DFT code | r2scan+rvv10 | 500 | Ca2Hf3Se8S24 | 25.762 | 10 | −116395.18535 | 5.3039 6.6700 | 0.055 | 0.0016 |
| Our DFT code | r2scan+rvv10 | 500 | Ca2Hf3Se8S24 | 25.888 | 10 | −116395.18885 | 5.2508 6.6105 | 0.027 | 0.0018 |
| Our DFT code | r2scan+rvv10 | 500 | Ca2Hf3Se8S24 | 25.679 | 10 | −116395.26094 | 5.2090 6.7209 | −0.003 | 0.0019 |
| Our DFT code | r2scan+rvv10 | 500 | Ca2Hf3Se8S24 | 25.765 | 10 | −116395.21763 | 5.1786 6.6935 | −0.001 | 0.0015 |
| Our DFT code | r2scan+rvv10 | 500 | Ca2Hf3Se8S24 | 26.038 | 10 | −116395.06725 | 5.0903 6.6084 | −0.006 | 0.0017 |
| Our DFT code | r2scan+rvv10 | 500 | Ca2Hf3Se8S24 | 26.042 | 10 | −116395.06853 | 5.0863 6.6052 | −0.006 | 0.0016 |
| Our DFT code | r2scan+rvv10 | 500 | Ca2Hf3Se8S24 | 26.037 | 10 | −116395.06854 | 5.0870 6.6075 | −0.000 | 0.0017 |
